# A search under pressure: Al3Co2Cu9B2P2Cl36

DFT here is VASP in r²SCAN+rVV10.

CuCl at 5 GPa, as DFT relaxed it:
Pa-3; a 6.340, b 6.340, c 6.340, α 90.0, β 90.0, γ 90.0
Cu 8c 0.619 0.119 0.381
Cl 8c 0.655 0.655 0.655
Cu has 4 Cl at 2.26–2.48 Å.

VASP's OSZICAR for CuCl at 5 GPa, and the stress from its OUTCAR, to which the script adds a correction for the finite basis (the Pulay stress):
       N       E                     dE             d eps       ncg     rms          rms(c)
DAV:   1    -0.139450615697E+03   -0.13945E+03   -0.53395E+00  3096   0.143E+01    0.726E+00
DAV:   2    -0.139167985086E+03    0.28263E+00   -0.41366E+00  2408   0.231E+01    0.431E+00
DAV:   3    -0.139088313731E+03    0.79671E-01   -0.56181E-01  2504   0.862E+00    0.112E+00
DAV:   4    -0.139093467719E+03   -0.51540E-02   -0.35710E-02  3344   0.813E-01    0.270E-01
DAV:   5    -0.139094015612E+03   -0.54789E-03   -0.27048E-03  2720   0.264E-01    0.801E-02
DAV:   6    -0.139093998435E+03    0.17177E-04   -0.44570E-04  3264   0.187E-01    0.353E-02
DAV:   7    -0.139094001810E+03   -0.33749E-05   -0.13621E-04  2936   0.993E-02    0.171E-02
DAV:   8    -0.139094003950E+03   -0.21406E-05   -0.19044E-05  1760   0.300E-02
   1 F= -.13909400E+03 E0= -.13909400E+03  d E =-.333919E-20
  in kB      41.33242    41.33242    41.33242    -0.00000     0.00000    -0.00000
  external pressure =       41.33 kB  Pullay stress =        0.00 kB

CuCl2 at 5 GPa, as DFT relaxed it:
C2/m; a 6.277, b 3.261, c 5.991, α 90.0, β 116.8, γ 90.0
Cu 2c 0.000 0.000 0.500
Cl 4i 0.236 0.500 0.753
Cu has 6 Cl at 2.26–2.71 Å.

VASP's OSZICAR for CuCl2 at 5 GPa, and the stress from its OUTCAR, to which the script adds a correction for the finite basis (the Pulay stress):
       N       E                     dE             d eps       ncg     rms          rms(c)
DAV:   1     0.179651814324E+03    0.17965E+03   -0.12639E+04 14680   0.103E+03
DAV:   2    -0.179245226986E+02   -0.19758E+03   -0.17813E+03 17114   0.258E+02
DAV:   3    -0.317402626937E+02   -0.13816E+02   -0.13568E+02 19330   0.771E+01
DAV:   4    -0.321522216943E+02   -0.41196E+00   -0.41118E+00 20582   0.148E+01
DAV:   5    -0.321637583414E+02   -0.11537E-01   -0.11532E-01 20766   0.208E+00
DAV:   6    -0.321642993444E+02   -0.54100E-03   -0.54097E-03 21772   0.397E-01    0.118E+01
DAV:   7    -0.242858200317E+02    0.78785E+01   -0.10902E+01 18054   0.477E+01    0.137E+01
DAV:   8    -0.243174209322E+02   -0.31601E-01   -0.64367E-01 18280   0.803E+00    0.104E+01
DAV:   9    -0.242826638595E+02    0.34757E-01   -0.30371E-01 18304   0.759E+00    0.357E+00
DAV:  10    -0.242682970010E+02    0.14367E-01   -0.64934E-02 23562   0.652E+00    0.129E+00
DAV:  11    -0.242793245478E+02   -0.11028E-01   -0.22275E-02 20456   0.209E+00    0.683E-01
DAV:  12    -0.242759066423E+02    0.34179E-02   -0.77814E-03 21058   0.266E+00    0.330E-01
DAV:  13    -0.242765208525E+02   -0.61421E-03   -0.35695E-03 20630   0.486E-01    0.190E-01
DAV:  14    -0.242765977660E+02   -0.76913E-04   -0.29772E-04 22906   0.208E-01    0.587E-02
DAV:  15    -0.242765971823E+02    0.58369E-06   -0.21679E-05 22434   0.544E-02    0.342E-02
DAV:  16    -0.242766016183E+02   -0.44360E-05   -0.19973E-05 18224   0.347E-02    0.131E-02
DAV:  17    -0.242766091043E+02   -0.74860E-05   -0.41183E-06 19980   0.269E-02    0.459E-03
DAV:  18    -0.242766087388E+02    0.36550E-06   -0.47887E-07  9000   0.562E-03
   1 F= -.24276609E+02 E0= -.24276609E+02  d E =-.317519E-23  mag=     1.0000
  in kB      46.33304    45.97893    46.34802    -0.00000    -0.00000    -0.08131
  external pressure =       46.22 kB  Pullay stress =        0.00 kB

CoCl2 at 5 GPa, as DFT relaxed it:
P-3m1; a 3.441, b 3.441, c 5.310, α 90.0, β 90.0, γ 120.0
Co 1a 0.000 0.000 0.000
Cl 2d 0.333 0.667 0.750
Co has 6 Cl at 2.39 Å.

VASP's OSZICAR for CoCl2 at 5 GPa, and the stress from its OUTCAR, to which the script adds a correction for the finite basis (the Pulay stress):
       N       E                     dE             d eps       ncg     rms          rms(c)
DAV:   1     0.153005490684E+03    0.15301E+03   -0.18510E+04  7568   0.208E+03
DAV:   2    -0.324596446959E+02   -0.18547E+03   -0.17423E+03  8176   0.486E+02
DAV:   3    -0.404024753324E+02   -0.79428E+01   -0.79131E+01  7632   0.846E+01
DAV:   4    -0.405590242193E+02   -0.15655E+00   -0.15648E+00  7168   0.895E+00
DAV:   5    -0.405669274285E+02   -0.79032E-02   -0.79024E-02  6832   0.187E+00
DAV:   6    -0.405671642850E+02   -0.23686E-03   -0.23685E-03  7584   0.299E-01    0.190E+01
DAV:   7    -0.277911772764E+02    0.12776E+02   -0.22056E+01  7040   0.183E+02    0.699E+00
DAV:   8    -0.281122918640E+02   -0.32111E+00   -0.91190E-01  8320   0.166E+01    0.541E+00
DAV:   9    -0.283344559615E+02   -0.22216E+00   -0.96988E-01  7776   0.209E+01    0.377E+00
DAV:  10    -0.284462121094E+02   -0.11176E+00   -0.60802E-01  8352   0.218E+01    0.194E+00
DAV:  11    -0.284990870827E+02   -0.52875E-01   -0.73541E-02  7440   0.817E+00    0.110E+00
DAV:  12    -0.285135370101E+02   -0.14450E-01   -0.18835E-02  7632   0.395E+00    0.661E-01
DAV:  13    -0.285134492352E+02    0.87775E-04   -0.88014E-03  6688   0.394E+00    0.151E-01
DAV:  14    -0.285139193752E+02   -0.47014E-03   -0.65898E-04  7360   0.564E-01    0.786E-02
DAV:  15    -0.285139594893E+02   -0.40114E-04   -0.29878E-04  7232   0.776E-01    0.400E-02
DAV:  16    -0.285139593266E+02    0.16269E-06   -0.30816E-05  7344   0.258E-01    0.173E-02
DAV:  17    -0.285139429327E+02    0.16394E-04   -0.78052E-06  7296   0.104E-01    0.741E-03
DAV:  18    -0.285139434516E+02   -0.51890E-06   -0.23945E-06  5296   0.615E-02
   1 F= -.28513943E+02 E0= -.28513943E+02  d E =-.434403E-22  mag=     3.0000
  in kB      40.28320    40.28320    39.94600    -0.00000     0.00000     0.00000
  external pressure =       40.17 kB  Pullay stress =        0.00 kB

BPCl6 at 5 GPa, as DFT relaxed it:
Pnma; a 10.585, b 9.660, c 6.236, α 90.0, β 90.0, γ 90.0
B 4c 0.653 0.750 0.084
P 4c 0.601 0.750 0.785
Cl 4c 0.745 0.750 0.586
Cl 4c 0.503 0.750 0.228
Cl 8d 0.744 0.592 0.113
Cl 8d 0.498 0.585 0.724
B has 3 Cl at 1.81–1.82 Å; P has 3 Cl at 1.96–1.97 Å.

VASP's OSZICAR for BPCl6 at 5 GPa, and the stress from its OUTCAR, to which the script adds a correction for the finite basis (the Pulay stress):
       N       E                     dE             d eps       ncg     rms          rms(c)
DAV:   1    -0.233670631809E+03   -0.23367E+03   -0.57179E+00  3436   0.937E+00    0.434E+00
DAV:   2    -0.233634956439E+03    0.35675E-01   -0.30327E-01  4240   0.216E+00    0.281E+00
DAV:   3    -0.233634924365E+03    0.32074E-04   -0.10682E-01  3918   0.108E+00    0.737E-01
DAV:   4    -0.233636157268E+03   -0.12329E-02   -0.24734E-02  4136   0.504E-01    0.373E-01
DAV:   5    -0.233636138460E+03    0.18808E-04   -0.21571E-03  4160   0.144E-01    0.256E-01
DAV:   6    -0.233636161907E+03   -0.23447E-04   -0.11140E-03  4248   0.101E-01    0.552E-02
DAV:   7    -0.233636164035E+03   -0.21283E-05   -0.23452E-04  4032   0.518E-02    0.413E-02
DAV:   8    -0.233636157309E+03    0.67260E-05   -0.31496E-05  3264   0.162E-02
   1 F= -.23363616E+03 E0= -.23363616E+03  d E =-.928332E-12
  in kB      49.97490    49.37667    49.08519     0.00000     0.00000     0.00000
  external pressure =       49.48 kB  Pullay stress =        0.00 kB

AlCl3 at 5 GPa, as DFT relaxed it:
C2/m; a 5.736, b 9.931, c 5.709, α 90.0, β 109.4, γ 90.0
Al 4g 0.500 0.666 0.000
Cl 4i 0.767 0.000 0.754
Cl 8j 0.753 0.173 0.242
Al has 6 Cl at 2.29 Å.

VASP's OSZICAR for AlCl3 at 5 GPa, and the stress from its OUTCAR, to which the script adds a correction for the finite basis (the Pulay stress):
       N       E                     dE             d eps       ncg     rms          rms(c)
DAV:   1    -0.622259650190E+02   -0.62226E+02   -0.15685E+00  2896   0.762E+00    0.272E+00
DAV:   2    -0.622242474433E+02    0.17176E-02   -0.57975E-02  3232   0.121E+00    0.195E+00
DAV:   3    -0.622236928543E+02    0.55459E-03   -0.14871E-02  3224   0.577E-01    0.514E-01
DAV:   4    -0.622235203342E+02    0.17252E-03   -0.10931E-03  3472   0.163E-01    0.131E-01
DAV:   5    -0.622235189131E+02    0.14212E-05   -0.23692E-04  3272   0.622E-02    0.430E-02
DAV:   6    -0.622235249071E+02   -0.59941E-05   -0.13302E-05  3336   0.191E-02    0.218E-02
DAV:   7    -0.622235302008E+02   -0.52937E-05   -0.20036E-06  2040   0.686E-03    0.493E-03
DAV:   8    -0.622235306030E+02   -0.40223E-06   -0.48324E-07  2112   0.367E-03
   1 F= -.62223531E+02 E0= -.62223531E+02  d E =-.257558E-22
  in kB      49.87053    49.85375    49.65280     0.00000    -0.00000    -0.04021
  external pressure =       49.79 kB  Pullay stress =        0.00 kB
